# More states and competing phases in DFT: LiSn2Pd2Cl9

DFT here is VASP in r²SCAN+rVV10.

S11, as DFT relaxed it:
P1; a 6.410, b 6.655, c 18.420, α 94.3, β 90.9, γ 107.7
Li 0.374 0.252 0.625
Li 0.922 0.302 0.130
Sn 0.446 0.758 0.549
Sn 0.027 0.392 0.822
Sn 0.998 0.790 0.054
Sn 0.726 0.194 0.321
Pd 0.131 0.796 0.926
Pd 0.130 0.292 0.943
Pd 0.535 0.764 0.417
Pd 0.504 0.259 0.426
Cl 0.668 0.128 0.585
Cl 0.216 0.748 0.793
Cl 0.091 0.192 0.717
Cl 0.586 0.629 0.650
Cl 0.378 0.628 0.963
Cl 0.655 0.358 0.801
Cl 0.236 0.335 0.511
Cl 0.873 0.967 0.906
Cl 0.126 0.811 0.596
Cl 0.220 0.201 0.066
Cl 0.605 0.299 0.212
Cl 0.674 0.821 0.291
Cl 0.162 0.708 0.159
Cl 0.772 0.581 0.449
Cl 0.104 0.330 0.304
Cl 0.760 0.418 0.031
Cl 0.265 0.922 0.395
Cl 0.716 0.908 0.106
Li has 4 or 5 Cl at 2.38–2.68 Å; Sn has 3 or 4 Cl at 2.35–2.76 Å; Pd has 3 Cl at 2.31–2.54 Å; Sn–Pd contacts of 2.50–2.51 Å.

The relaxation of S11 on the coarser k-mesh, printed by the script:
step   energy/eV  volume/Å³  force/(eV/Å)  pressure/GPa  cycles
   1  -323.49085    737.553         0.338         1.182      16
   2  -323.48858    752.399        0.3236         0.886      16
   3  -323.56315    738.668         0.034         0.179      15
   4  -323.56452    743.318        0.0197         0.109      12
   5  -323.56386    745.885        0.0243         0.011      15

VASP's OSZICAR for S11, on the final 4×4×2 k-mesh:
       N       E                     dE             d eps       ncg     rms          rms(c)
DAV:   1    -0.324987060443E+03   -0.32499E+03   -0.11925E+01 11496   0.322E+01    0.825E+00
DAV:   2    -0.323808089351E+03    0.11790E+01   -0.58175E+00 12560   0.252E+01    0.578E+00
DAV:   3    -0.323654004006E+03    0.15409E+00   -0.88372E-01 12992   0.842E+00    0.280E+00
DAV:   4    -0.323584448993E+03    0.69555E-01   -0.29066E-01 13040   0.338E+00    0.157E+00
DAV:   5    -0.323585792304E+03   -0.13433E-02   -0.14285E-01 12888   0.179E+00    0.698E-01
DAV:   6    -0.323584756655E+03    0.10356E-02   -0.17561E-02 12960   0.107E+00    0.371E-01
DAV:   7    -0.323583764757E+03    0.99190E-03   -0.37547E-03 12760   0.425E-01    0.205E-01
DAV:   8    -0.323583308906E+03    0.45585E-03   -0.12788E-03 12152   0.268E-01    0.667E-02
DAV:   9    -0.323583250946E+03    0.57960E-04   -0.20815E-04 11400   0.133E-01    0.375E-02
DAV:  10    -0.323583237853E+03    0.13093E-04   -0.77175E-05  8616   0.652E-02    0.212E-02
DAV:  11    -0.323583227853E+03    0.10000E-04   -0.13497E-05  5480   0.576E-02    0.859E-03
DAV:  12    -0.323583223309E+03    0.45438E-05   -0.18420E-05  5272   0.454E-02
   1 F= -.32358322E+03 E0= -.32358322E+03  d E =-.212026E-21

S12, as DFT relaxed it:
P1; a 6.358, b 6.604, c 18.621, α 93.7, β 90.5, γ 106.9
Li 0.327 0.220 0.618
Li 0.909 0.305 0.132
Sn 0.419 0.746 0.545
Sn 0.258 0.396 0.821
Sn 0.992 0.794 0.055
Sn 0.707 0.191 0.320
Pd 0.142 0.800 0.930
Pd 0.150 0.298 0.945
Pd 0.512 0.757 0.415
Pd 0.479 0.253 0.423
Cl 0.643 0.112 0.582
Cl 0.270 0.759 0.802
Cl 0.063 0.221 0.715
Cl 0.555 0.604 0.643
Cl 0.387 0.633 0.973
Cl 0.616 0.381 0.798
Cl 0.204 0.327 0.507
Cl 0.896 0.983 0.902
Cl 0.101 0.809 0.594
Cl 0.207 0.202 0.072
Cl 0.588 0.300 0.212
Cl 0.659 0.818 0.290
Cl 0.145 0.703 0.160
Cl 0.750 0.571 0.448
Cl 0.086 0.329 0.302
Cl 0.765 0.417 0.029
Cl 0.240 0.918 0.393
Cl 0.702 0.906 0.106
Li has 5 Cl at 2.38–2.68 Å; Sn has 3 or 4 Cl at 2.35–2.75 Å; Pd has 3 Cl at 2.31–2.54 Å; Sn–Pd contacts of 2.48–2.51 Å.

The relaxation of S12 on the coarser k-mesh, printed by the script:
step   energy/eV  volume/Å³  force/(eV/Å)  pressure/GPa  cycles
   1  -323.48153    740.596        0.3406         1.183      14
   2  -323.47996    755.499        0.3337         1.034      12
   3  -323.55193     750.24        0.0514         0.001      16
   4  -323.55229    739.518        0.0334         0.131      16
   5  -323.55514    744.478        0.0182         0.167      12
   6  -323.55019    754.451        0.0334         0.035      12
   7  -323.55429    748.755        0.0257         0.014      14
   8  -323.55461    746.131        0.0195         0.048      15

VASP's OSZICAR for S12, on the final 4×4×2 k-mesh:
       N       E                     dE             d eps       ncg     rms          rms(c)
DAV:   1    -0.324795827463E+03   -0.32480E+03   -0.10660E+01 11536   0.309E+01    0.794E+00
DAV:   2    -0.323750606556E+03    0.10452E+01   -0.51118E+00 12624   0.236E+01    0.550E+00
DAV:   3    -0.323626850588E+03    0.12376E+00   -0.76164E-01 13048   0.775E+00    0.266E+00
DAV:   4    -0.323571266007E+03    0.55585E-01   -0.24596E-01 12976   0.327E+00    0.147E+00
DAV:   5    -0.323574844970E+03   -0.35790E-02   -0.12601E-01 12952   0.169E+00    0.677E-01
DAV:   6    -0.323573329990E+03    0.15150E-02   -0.15193E-02 13040   0.975E-01    0.364E-01
DAV:   7    -0.323572486940E+03    0.84305E-03   -0.39679E-03 12248   0.364E-01    0.192E-01
DAV:   8    -0.323572115489E+03    0.37145E-03   -0.99815E-04 12760   0.245E-01    0.595E-02
DAV:   9    -0.323572069725E+03    0.45764E-04   -0.12346E-04  9776   0.118E-01    0.331E-02
DAV:  10    -0.323572049154E+03    0.20571E-04   -0.75322E-05  7568   0.625E-02    0.182E-02
DAV:  11    -0.323572048779E+03    0.37573E-06   -0.11981E-05  5240   0.573E-02
   1 F= -.32357205E+03 E0= -.32357205E+03  d E =-.171204E-15

S20, as DFT relaxed it:
P1; a 6.575, b 6.905, c 9.363, α 75.3, β 78.9, γ 67.3
Li 0.654 0.843 0.276
Sn 0.177 0.945 0.109
Sn 0.569 0.211 0.624
Pd 0.159 0.177 0.854
Pd 0.659 0.172 0.880
Cl 0.735 0.160 0.131
Cl 0.699 0.426 0.420
Cl 0.180 0.376 0.589
Cl 0.232 0.040 0.321
Cl 0.297 0.392 0.932
Cl 0.676 0.883 0.543
Cl 0.574 0.732 0.065
Cl 0.011 0.948 0.805
Cl 0.075 0.644 0.223
Li has 6 Cl at 2.46–2.78 Å; Sn has 3 or 4 Cl at 2.35–2.70 Å; Pd has 3 Cl at 2.31–2.52 Å; Sn–Pd contacts of 2.50–2.51 Å.

The relaxation of S20 on the coarser k-mesh, printed by the script:
step   energy/eV  volume/Å³  force/(eV/Å)  pressure/GPa  cycles
   1  -161.71234    374.831        0.3361         1.165      12
   2  -161.71043    382.376         0.332         0.918      14
   3  -161.75188    377.459        0.0463         0.019      14
   4  -161.75368    377.176        0.0175         0.032      14

VASP's OSZICAR for S20, on the final 4×4×3 k-mesh:
       N       E                     dE             d eps       ncg     rms          rms(c)
DAV:   1    -0.161756473656E+03   -0.16176E+03   -0.28234E+00  7568   0.139E+01    0.284E+00
DAV:   2    -0.161749445928E+03    0.70277E-02   -0.26138E-01  8280   0.587E+00    0.174E+00
DAV:   3    -0.161752525538E+03   -0.30796E-02   -0.77463E-02  8320   0.311E+00    0.760E-01
DAV:   4    -0.161754755937E+03   -0.22304E-02   -0.21389E-02  8416   0.130E+00    0.367E-01
DAV:   5    -0.161754200578E+03    0.55536E-03   -0.23077E-03  8608   0.567E-01    0.219E-01
DAV:   6    -0.161753927322E+03    0.27326E-03   -0.11253E-03  8104   0.220E-01    0.831E-02
DAV:   7    -0.161753867931E+03    0.59392E-04   -0.21131E-04  8032   0.140E-01    0.368E-02
DAV:   8    -0.161753821892E+03    0.46038E-04   -0.12504E-05  4512   0.553E-02    0.174E-02
DAV:   9    -0.161753804705E+03    0.17187E-04   -0.50726E-06  3704   0.432E-02    0.725E-03
DAV:  10    -0.161753806780E+03   -0.20743E-05   -0.34847E-06  3136   0.427E-02
   1 F= -.16175381E+03 E0= -.16175381E+03  d E =-.357318E-61

S23, as DFT relaxed it:
P1; a 6.543, b 7.045, c 9.364, α 75.1, β 78.0, γ 64.9
Li 0.642 0.835 0.308
Sn 0.164 0.933 0.143
Sn 0.551 0.205 0.655
Pd 0.138 0.163 0.888
Pd 0.636 0.161 0.913
Cl 0.708 0.150 0.165
Cl 0.667 0.427 0.453
Cl 0.151 0.362 0.624
Cl 0.211 0.030 0.354
Cl 0.260 0.380 0.967
Cl 0.674 0.881 0.570
Cl 0.574 0.719 0.096
Cl 0.002 0.936 0.836
Cl 0.072 0.634 0.259
Li has 6 Cl at 2.44–2.80 Å; Sn has 3 or 4 Cl at 2.35–2.71 Å; Pd has 3 Cl at 2.31–2.51 Å; Sn–Pd contacts of 2.50–2.51 Å.

The relaxation of S23 on the coarser k-mesh, printed by the script:
step   energy/eV  volume/Å³  force/(eV/Å)  pressure/GPa  cycles
   1  -161.70624    373.472        0.3474          1.17      10
   2  -161.70566    380.987        0.3472         0.921      15
   3  -161.74489    377.018        0.0248          0.05      13
   4  -161.74768    376.039        0.0244         0.014      13
   5  -161.74624    373.407        0.1297         -0.08      14
   6  -161.75019    374.378         0.048         0.018      14
   7  -161.75071    374.783        0.0466         0.006      13
   8  -161.75028    375.216        0.0992         0.021      14
   9  -161.75217     375.37        0.0279         0.071      13
  10  -161.74518    377.446        0.1077         0.155      11
  11  -161.75252    376.726        0.0275         0.044      13
  12  -161.75325    375.799        0.0177         0.072      14
  13  -161.74585     372.01        0.1821         0.135      12
  14  -161.75336    375.122        0.0301         0.053      13
  15  -161.75379    375.006        0.0183         0.081      13
  16  -161.75008    375.571        0.0592         0.172      13
  17  -161.75377    375.508        0.0169         0.096      11

VASP's OSZICAR for S23, on the final 4×4×3 k-mesh:
       N       E                     dE             d eps       ncg     rms          rms(c)
DAV:   1    -0.161752176509E+03   -0.16175E+03   -0.27643E+00  7344   0.137E+01    0.278E+00
DAV:   2    -0.161749290726E+03    0.28858E-02   -0.26321E-01  8264   0.558E+00    0.174E+00
DAV:   3    -0.161752680219E+03   -0.33895E-02   -0.72840E-02  8376   0.273E+00    0.701E-01
DAV:   4    -0.161754789179E+03   -0.21090E-02   -0.17294E-02  8224   0.931E-01    0.333E-01
DAV:   5    -0.161754314799E+03    0.47438E-03   -0.17951E-03  8392   0.508E-01    0.192E-01
DAV:   6    -0.161754112144E+03    0.20265E-03   -0.86221E-04  8240   0.283E-01    0.724E-02
DAV:   7    -0.161754066643E+03    0.45501E-04   -0.17440E-04  7896   0.118E-01    0.337E-02
DAV:   8    -0.161754028356E+03    0.38287E-04   -0.10198E-05  4208   0.486E-02    0.147E-02
DAV:   9    -0.161754015646E+03    0.12710E-04   -0.41902E-06  3544   0.495E-02    0.538E-03
DAV:  10    -0.161754017643E+03   -0.19965E-05   -0.34325E-06  3120   0.367E-02
   1 F= -.16175402E+03 E0= -.16175402E+03  d E =-.114867E-57

S25, as DFT relaxed it:
P1; a 6.545, b 7.095, c 9.350, α 75.1, β 77.8, γ 64.1
Li 0.650 0.865 0.286
Sn 0.171 0.963 0.122
Sn 0.554 0.236 0.634
Pd 0.141 0.194 0.867
Pd 0.639 0.192 0.892
Cl 0.710 0.180 0.145
Cl 0.668 0.458 0.432
Cl 0.152 0.394 0.604
Cl 0.215 0.060 0.333
Cl 0.258 0.410 0.947
Cl 0.681 0.912 0.548
Cl 0.585 0.749 0.074
Cl 0.009 0.967 0.814
Cl 0.084 0.664 0.237
Li has 6 Cl at 2.44–2.82 Å; Sn has 3 or 4 Cl at 2.35–2.71 Å; Pd has 3 Cl at 2.31–2.51 Å; Sn–Pd contacts of 2.50–2.51 Å.

The relaxation of S25 on the coarser k-mesh, printed by the script:
step   energy/eV  volume/Å³  force/(eV/Å)  pressure/GPa  cycles
   1  -161.71165    373.438        0.3462         1.171      10
   2  -161.70987    380.953          0.34         0.926      16
   3  -161.75139    374.294        0.0362         0.102      13
   4  -161.75288    374.902        0.0288         0.069      11
   5  -161.75319    375.813        0.0166          0.02      14
   6  -161.74921    376.475        0.0849         0.076      13
   7  -161.75317    375.689        0.0264         0.068      13
   8   -161.7535    375.346        0.0159         0.062      13
   9  -161.75282     374.07         0.034         0.082      14
  10  -161.75361    374.857         0.009          0.06      15

VASP's OSZICAR for S25, on the final 4×4×3 k-mesh:
       N       E                     dE             d eps       ncg     rms          rms(c)
DAV:   1    -0.161754765327E+03   -0.16175E+03   -0.27787E+00  7408   0.138E+01    0.280E+00
DAV:   2    -0.161749357035E+03    0.54083E-02   -0.26639E-01  8248   0.587E+00    0.173E+00
DAV:   3    -0.161752392021E+03   -0.30350E-02   -0.74729E-02  8336   0.298E+00    0.733E-01
DAV:   4    -0.161754632314E+03   -0.22403E-02   -0.19625E-02  8296   0.116E+00    0.355E-01
DAV:   5    -0.161754126972E+03    0.50534E-03   -0.22660E-03  8504   0.601E-01    0.215E-01
DAV:   6    -0.161753868624E+03    0.25835E-03   -0.10488E-03  8152   0.234E-01    0.781E-02
DAV:   7    -0.161753824925E+03    0.43699E-04   -0.20225E-04  7848   0.125E-01    0.364E-02
DAV:   8    -0.161753785771E+03    0.39154E-04   -0.11351E-05  4464   0.588E-02    0.172E-02
DAV:   9    -0.161753770105E+03    0.15665E-04   -0.44208E-06  3672   0.422E-02    0.669E-03
DAV:  10    -0.161753772669E+03   -0.25635E-05   -0.32579E-06  3128   0.413E-02
   1 F= -.16175377E+03 E0= -.16175377E+03  d E =-.663918E-29

S27, as DFT relaxed it:
P1; a 6.250, b 6.723, c 9.701, α 82.8, β 72.4, γ 74.9
Li 0.512 0.172 0.802
Sn 0.060 0.796 0.899
Sn 0.563 0.240 0.356
Pd 0.848 0.809 0.163
Pd 0.890 0.303 0.147
Cl 0.877 0.157 0.840
Cl 0.600 0.351 0.571
Cl 0.577 0.878 0.417
Cl 0.019 0.667 0.699
Cl 0.638 0.611 0.108
Cl 0.172 0.383 0.382
Cl 0.245 0.392 0.980
Cl 0.103 0.980 0.200
Cl 0.446 0.839 0.809
Li has 4 Cl at 2.36–2.40 Å; Sn has 3 or 4 Cl at 2.32–2.77 Å; Pd has 3 Cl at 2.31–2.55 Å; Sn–Pd contacts of 2.49–2.51 Å.

The relaxation of S27 on the coarser k-mesh, printed by the script:
step   energy/eV  volume/Å³  force/(eV/Å)  pressure/GPa  cycles
   1  -161.70177    370.818         0.341         1.122       9
   2  -161.70201    378.282        0.3359         0.864      14
   3   -161.7359     375.23        0.0319         0.036      12
   4  -161.73643    374.562        0.0121         0.048      14

VASP's OSZICAR for S27, on the final 4×4×3 k-mesh:
       N       E                     dE             d eps       ncg     rms          rms(c)
DAV:   1    -0.161728652571E+03   -0.16173E+03   -0.27132E+00  7408   0.135E+01    0.273E+00
DAV:   2    -0.161729553829E+03   -0.90126E-03   -0.23520E-01  8280   0.538E+00    0.169E+00
DAV:   3    -0.161735107734E+03   -0.55539E-02   -0.60097E-02  8544   0.270E+00    0.700E-01
DAV:   4    -0.161736831680E+03   -0.17239E-02   -0.16147E-02  8136   0.124E+00    0.316E-01
DAV:   5    -0.161736556151E+03    0.27553E-03   -0.21460E-03  8400   0.576E-01    0.211E-01
DAV:   6    -0.161736433766E+03    0.12239E-03   -0.96988E-04  8240   0.194E-01    0.831E-02
DAV:   7    -0.161736432044E+03    0.17226E-05   -0.22631E-04  7896   0.136E-01    0.386E-02
DAV:   8    -0.161736420423E+03    0.11621E-04   -0.97356E-06  4144   0.597E-02    0.185E-02
DAV:   9    -0.161736420388E+03    0.34763E-07   -0.46005E-06  3544   0.487E-02
   1 F= -.16173642E+03 E0= -.16173642E+03  d E =-.515944E-18

S94, as DFT relaxed it:
P1; a 6.581, b 6.999, c 9.706, α 93.6, β 106.6, γ 114.0
Li 0.174 0.307 0.778
Sn 0.872 0.786 0.902
Sn 0.979 0.182 0.341
Pd 0.104 0.894 0.171
Pd 0.081 0.383 0.144
Cl 0.644 0.980 0.870
Cl 0.990 0.386 0.552
Cl 0.264 0.049 0.448
Cl 0.578 0.441 0.771
Cl 0.868 0.554 0.190
Cl 0.620 0.879 0.302
Cl 0.173 0.559 0.948
Cl 0.318 0.218 0.119
Cl 0.053 0.920 0.726
Li has 4 Cl at 2.35–2.46 Å; Sn has 3 Cl at 2.36–2.42 Å; Pd has 3 Cl at 2.30–2.57 Å; Sn–Pd contacts of 2.50–2.52 Å.

The relaxation of S94 on the coarser k-mesh, printed by the script:
step   energy/eV  volume/Å³  force/(eV/Å)  pressure/GPa  cycles
   1  -161.61013     384.74        0.3472         1.105      10
   2  -161.60712    392.479        0.3281           0.9      11
   3  -161.64667    380.445        0.0835         0.432      15
   4  -161.65112     387.18        0.0465        -0.055      13
   5  -161.65297    383.365        0.0167         0.061      13
   6  -161.65281    381.711        0.0235         0.145      15
   7  -161.65346    383.151        0.0109         0.107      11

VASP's OSZICAR for S94, on the final 4×4×3 k-mesh:
       N       E                     dE             d eps       ncg     rms          rms(c)
DAV:   1    -0.161656259691E+03   -0.16166E+03   -0.29437E+00  7600   0.147E+01    0.289E+00
DAV:   2    -0.161647731787E+03    0.85279E-02   -0.25753E-01  8384   0.676E+00    0.178E+00
DAV:   3    -0.161652126918E+03   -0.43951E-02   -0.61925E-02  8144   0.324E+00    0.949E-01
DAV:   4    -0.161654755298E+03   -0.26284E-02   -0.24048E-02  8416   0.159E+00    0.305E-01
DAV:   5    -0.161654677292E+03    0.78005E-04   -0.31749E-03  8240   0.539E-01    0.178E-01
DAV:   6    -0.161654559728E+03    0.11756E-03   -0.76793E-04  8456   0.207E-01    0.989E-02
DAV:   7    -0.161654543183E+03    0.16545E-04   -0.18095E-04  7680   0.104E-01    0.326E-02
DAV:   8    -0.161654509693E+03    0.33490E-04   -0.12268E-05  4304   0.410E-02    0.124E-02
DAV:   9    -0.161654508697E+03    0.99554E-06   -0.39059E-06  3368   0.475E-02
   1 F= -.16165451E+03 E0= -.16165451E+03  d E =-.144276E-17

S110, as DFT relaxed it:
P21; a 6.254, b 18.456, c 6.512, α 90.0, β 102.4, γ 90.0
Li 2a 0.574 0.883 0.625
Sn 2a 0.114 0.933 0.930
Sn 2a 0.602 0.664 0.589
Pd 2a 0.785 0.564 0.034
Pd 2a 0.824 0.556 0.538
Cl 2a 0.331 0.905 0.284
Cl 2a 0.232 0.678 0.433
Cl 2a 0.624 0.689 0.959
Cl 2a 0.267 0.835 0.778
Cl 2a 0.061 0.586 0.852
Cl 2a 0.742 0.776 0.491
Cl 2a 0.901 0.966 0.544
Cl 2a 0.547 0.530 0.245
Cl 2a 0.788 0.883 0.993
Li has 5 Cl at 2.44–2.69 Å; Sn has 3 or 4 Cl at 2.33–2.65 Å; Pd has 3 Cl at 2.32–2.53 Å; Sn–Pd contacts of 2.50 Å.

The relaxation of S110 on the coarser k-mesh, printed by the script:
step   energy/eV  volume/Å³  force/(eV/Å)  pressure/GPa  cycles
   1  -323.21792    724.023        0.3557         1.224      11
   2  -323.22186    738.596        0.3449         0.973      18
   3  -323.28703    734.074        0.0253         0.112      14

VASP's OSZICAR for S110, on the final 4×4×2 k-mesh:
       N       E                     dE             d eps       ncg     rms          rms(c)
DAV:   1    -0.323975355800E+03   -0.32398E+03   -0.83695E+00 11528   0.249E+01    0.651E+00
DAV:   2    -0.323405693263E+03    0.56966E+00   -0.31119E+00 12568   0.188E+01    0.431E+00
DAV:   3    -0.323341566971E+03    0.64126E-01   -0.51879E-01 13120   0.622E+00    0.232E+00
DAV:   4    -0.323312377754E+03    0.29189E-01   -0.16538E-01 12992   0.277E+00    0.121E+00
DAV:   5    -0.323317514515E+03   -0.51368E-02   -0.85438E-02 12632   0.157E+00    0.595E-01
DAV:   6    -0.323315775716E+03    0.17388E-02   -0.98120E-03 13048   0.895E-01    0.338E-01
DAV:   7    -0.323314961901E+03    0.81381E-03   -0.35910E-03 12312   0.370E-01    0.173E-01
DAV:   8    -0.323314663796E+03    0.29810E-03   -0.97126E-04 12736   0.250E-01    0.538E-02
DAV:   9    -0.323314621624E+03    0.42173E-04   -0.10974E-04  9528   0.100E-01    0.342E-02
DAV:  10    -0.323314613623E+03    0.80005E-05   -0.41194E-05  6792   0.538E-02
   1 F= -.32331461E+03 E0= -.32331461E+03  d E =-.241705E-76

S123, as DFT relaxed it:
P1; a 7.070, b 7.141, c 14.277, α 92.2, β 104.1, γ 102.1
Li 0.092 0.817 0.216
Li 0.027 0.633 0.687
Sn 0.494 0.498 0.449
Sn 0.579 0.118 0.252
Sn 0.499 0.488 0.950
Sn 0.547 0.100 0.753
Pd 0.231 0.896 0.470
Pd 0.788 0.055 0.043
Pd 0.236 0.901 0.978
Pd 0.803 0.056 0.553
Cl 0.520 0.468 0.271
Cl 0.758 0.821 0.149
Cl 0.286 0.156 0.090
Cl 0.227 0.694 0.097
Cl 0.159 0.634 0.356
Cl 0.211 0.096 0.345
Cl 0.739 0.830 0.425
Cl 0.817 0.296 0.449
Cl 0.847 0.297 0.167
Cl 0.505 0.457 0.767
Cl 0.785 0.816 0.657
Cl 0.295 0.159 0.579
Cl 0.258 0.697 0.593
Cl 0.177 0.642 0.862
Cl 0.240 0.110 0.858
Cl 0.738 0.824 0.918
Cl 0.816 0.288 0.937
Cl 0.866 0.288 0.682
Li has 4 Cl at 2.32–2.52 Å; Sn has 4 or 5 Cl at 2.60–2.99 Å; Pd has 4 Cl at 2.29–2.33 Å.

The relaxation of S123 on the coarser k-mesh, printed by the script:
step  energy/eV  volume/Å³  force/(eV/Å)  pressure/GPa  cycles
   1  -323.4011    673.761        0.1901         0.874      10
   2  -323.4023    687.312        0.1907         0.438      13
   3  -323.4346    680.563        0.0157         0.086      14

VASP's OSZICAR for S123, on the final 4×4×2 k-mesh:
       N       E                     dE             d eps       ncg     rms          rms(c)
DAV:   1    -0.329054303591E+03   -0.32905E+03   -0.24110E+01 10472   0.704E+01    0.141E+01
DAV:   2    -0.323594427202E+03    0.54599E+01   -0.16452E+01 11920   0.425E+01    0.102E+01
DAV:   3    -0.323558788302E+03    0.35639E-01   -0.21829E+00 12912   0.937E+00    0.350E+00
DAV:   4    -0.323450431016E+03    0.10836E+00   -0.44680E-01 12600   0.485E+00    0.189E+00
DAV:   5    -0.323450850377E+03   -0.41936E-03   -0.16855E-01 12896   0.275E+00    0.843E-01
DAV:   6    -0.323451171882E+03   -0.32151E-03   -0.21932E-02 12992   0.117E+00    0.538E-01
DAV:   7    -0.323451150911E+03    0.20971E-04   -0.51633E-03 12992   0.470E-01    0.270E-01
DAV:   8    -0.323451096162E+03    0.54749E-04   -0.10244E-03 12920   0.216E-01    0.789E-02
DAV:   9    -0.323451010013E+03    0.86149E-04   -0.12294E-04  8744   0.838E-02    0.435E-02
DAV:  10    -0.323450939536E+03    0.70477E-04   -0.62129E-05  7432   0.729E-02    0.188E-02
DAV:  11    -0.323450924507E+03    0.15029E-04   -0.10098E-05  4880   0.489E-02    0.107E-02
DAV:  12    -0.323450911932E+03    0.12574E-04   -0.75181E-06  4504   0.478E-02    0.315E-03
DAV:  13    -0.323450911882E+03    0.49979E-07   -0.56824E-06  4480   0.415E-02
   1 F= -.32345091E+03 E0= -.32345091E+03  d E =-.527761E-47

S138, as DFT relaxed it:
P1; a 9.901, b 10.296, c 14.361, α 69.0, β 88.6, γ 90.0
Li 0.625 0.271 0.755
Li 0.780 0.578 0.215
Li 0.126 0.762 0.755
Li 0.472 0.038 0.295
Sn 0.694 0.811 0.972
Sn 0.558 0.028 0.538
Sn 0.968 0.067 0.488
Sn 0.804 0.283 0.019
Sn 0.207 0.307 0.996
Sn 0.045 0.547 0.515
Sn 0.448 0.546 0.492
Sn 0.284 0.799 0.023
Pd 0.259 0.162 0.647
Pd 0.993 0.054 0.863
Pd 0.515 0.404 0.144
Pd 0.251 0.292 0.366
Pd 0.757 0.659 0.647
Pd 0.495 0.551 0.864
Pd 0.001 0.903 0.144
Pd 0.736 0.793 0.366
Cl 0.497 0.961 0.003
Cl 0.750 0.442 0.636
Cl 0.033 0.190 0.617
Cl 0.487 0.135 0.683
Cl 0.767 0.878 0.658
Cl 0.764 0.063 0.828
Cl 0.502 0.322 0.875
Cl 0.484 0.780 0.853
Cl 0.219 0.052 0.894
Cl 0.755 0.208 0.508
Cl 0.991 0.680 0.145
Cl 0.289 0.443 0.116
Cl 0.540 0.624 0.151
Cl 0.010 0.127 0.148
Cl 0.020 0.300 0.338
Cl 0.742 0.365 0.181
Cl 0.711 0.020 0.359
Cl 0.478 0.289 0.394
Cl 0.001 0.461 0.007
Cl 0.248 0.944 0.636
Cl 0.531 0.686 0.618
Cl 0.988 0.634 0.675
Cl 0.267 0.382 0.654
Cl 0.264 0.554 0.836
Cl 0.004 0.825 0.874
Cl 0.985 0.281 0.857
Cl 0.721 0.549 0.893
Cl 0.251 0.712 0.503
Cl 0.494 0.188 0.132
Cl 0.774 0.928 0.117
Cl 0.232 0.884 0.172
Cl 0.758 0.565 0.378
Cl 0.510 0.790 0.329
Cl 0.261 0.069 0.366
Cl 0.241 0.519 0.363
Cl 0.963 0.804 0.394
Li has 4 Cl at 2.30–2.55 Å; Sn has 3 or 5 Cl at 2.62–3.08 Å; Pd has 4 Cl at 2.29–2.33 Å.

The relaxation of S138 on the coarser k-mesh, printed by the script:
step   energy/eV  volume/Å³  force/(eV/Å)  pressure/GPa  cycles
   1  -646.79541   1354.162        0.2055         0.846      11
   2  -646.79778    1378.97        0.2032         0.456      14
   3  -646.86165   1366.402        0.0203         0.069      15

VASP's OSZICAR for S138, on the final 3×3×2 k-mesh:
       N       E                     dE             d eps       ncg     rms          rms(c)
DAV:   1    -0.648285391674E+03   -0.64829E+03   -0.21565E+01 12600   0.236E+01    0.840E+00
DAV:   2    -0.646799815662E+03    0.14856E+01   -0.61555E+00 12312   0.225E+01    0.497E+00
DAV:   3    -0.646866177542E+03   -0.66362E-01   -0.15562E+00 12936   0.440E+00    0.299E+00
DAV:   4    -0.646853663966E+03    0.12514E-01   -0.22939E-01 12960   0.276E+00    0.225E+00
DAV:   5    -0.646865881648E+03   -0.12218E-01   -0.85578E-02 12876   0.149E+00    0.677E-01
DAV:   6    -0.646865670467E+03    0.21118E-03   -0.31524E-02 12576   0.121E+00    0.272E-01
DAV:   7    -0.646865886904E+03   -0.21644E-03   -0.60984E-03 12960   0.397E-01    0.348E-01
DAV:   8    -0.646865573213E+03    0.31369E-03   -0.12905E-03 12348   0.169E-01    0.951E-02
DAV:   9    -0.646865364636E+03    0.20858E-03   -0.38819E-04 11136   0.140E-01    0.403E-02
DAV:  10    -0.646865342870E+03    0.21766E-04   -0.44284E-05  5940   0.481E-02    0.294E-02
DAV:  11    -0.646865284191E+03    0.58680E-04   -0.20726E-05  5184   0.624E-02    0.812E-03
DAV:  12    -0.646865286058E+03   -0.18672E-05   -0.21434E-05  4464   0.488E-02
   1 F= -.64686529E+03 E0= -.64686529E+03  d E =-.129516E-57

S430, as DFT relaxed it:
P1; a 5.746, b 8.308, c 8.399, α 115.8, β 100.2, γ 104.6
Li 0.588 0.998 0.876
Sn 0.047 0.706 0.132
Sn 0.322 0.317 0.441
Pd 0.985 0.722 0.696
Pd 0.260 0.277 0.976
Cl 0.276 0.746 0.544
Cl 0.523 0.251 0.798
Cl 0.568 0.561 0.218
Cl 0.007 0.432 0.653
Cl 0.966 0.000 0.355
Cl 0.936 0.001 0.730
Cl 0.989 0.288 0.155
Cl 0.707 0.711 0.866
Cl 0.391 0.995 0.126
Li has 6 Cl at 2.52–2.65 Å; Sn has 4 Cl at 2.57–3.05 Å; Pd has 4 Cl at 2.29–2.34 Å.

The relaxation of S430 on the coarser k-mesh, printed by the script:
step   energy/eV  volume/Å³  force/(eV/Å)  pressure/GPa  cycles
   1  -161.60985    327.183        0.1873         0.936      12
   2  -161.60985    333.765        0.1863         0.514      12
   3  -161.62686    329.937        0.0175         0.116      14

VASP's OSZICAR for S430, on the final 5×4×3 k-mesh:
       N       E                     dE             d eps       ncg     rms          rms(c)
DAV:   1    -0.161643411192E+03   -0.16164E+03   -0.29748E+00  8904   0.186E+01    0.295E+00
DAV:   2    -0.161603896961E+03    0.39514E-01   -0.56620E-01  8944   0.104E+01    0.166E+00
DAV:   3    -0.161618747596E+03   -0.14851E-01   -0.10846E-01  9864   0.300E+00    0.123E+00
DAV:   4    -0.161627314666E+03   -0.85671E-02   -0.34354E-02  9520   0.162E+00    0.355E-01
DAV:   5    -0.161626844862E+03    0.46980E-03   -0.61295E-03  9472   0.104E+00    0.152E-01
DAV:   6    -0.161626888781E+03   -0.43919E-04   -0.21096E-03 10064   0.287E-01    0.615E-02
DAV:   7    -0.161626824435E+03    0.64346E-04   -0.30959E-04  9088   0.171E-01    0.244E-02
DAV:   8    -0.161626804143E+03    0.20292E-04   -0.46735E-05  7472   0.697E-02    0.114E-02
DAV:   9    -0.161626765043E+03    0.39099E-04   -0.20216E-05  5736   0.444E-02    0.414E-03
DAV:  10    -0.161626758068E+03    0.69756E-05   -0.27689E-06  3800   0.338E-02    0.191E-03
DAV:  11    -0.161626758352E+03   -0.28455E-06   -0.15596E-06  3664   0.298E-02
   1 F= -.16162676E+03 E0= -.16162676E+03  d E =-.140657E-11

S593, as DFT relaxed it:
P1; a 6.267, b 8.902, c 12.848, α 84.0, β 75.9, γ 69.4
Li 0.002 0.001 0.002
Li 0.996 0.502 0.502
Sn 0.951 0.542 0.850
Sn 0.658 0.043 0.350
Sn 0.342 0.959 0.650
Sn 0.048 0.459 0.151
Pd 0.518 0.046 0.841
Pd 0.595 0.545 0.342
Pd 0.405 0.454 0.658
Pd 0.482 0.953 0.158
Cl 0.799 0.698 0.379
Cl 0.124 0.198 0.878
Cl 0.876 0.801 0.122
Cl 0.202 0.302 0.621
Cl 0.729 0.485 0.050
Cl 0.736 0.985 0.550
Cl 0.264 0.015 0.450
Cl 0.271 0.515 0.950
Cl 0.094 0.114 0.171
Cl 0.620 0.615 0.671
Cl 0.906 0.885 0.829
Cl 0.381 0.384 0.329
Cl 0.647 0.250 0.749
Cl 0.353 0.749 0.250
Cl 0.819 0.337 0.430
Cl 0.415 0.838 0.931
Cl 0.586 0.161 0.068
Cl 0.183 0.663 0.569
Li has 6 Cl at 2.43–2.82 Å; Sn has 4 Cl at 2.57–2.97 Å; Pd has 4 Cl at 2.28–2.34 Å.

The relaxation of S593 on the coarser k-mesh, printed by the script:
step   energy/eV  volume/Å³  force/(eV/Å)  pressure/GPa  cycles
   1  -323.15354    642.598        0.1866         0.958      13
   2  -323.15791    655.518        0.1883         0.435      14
   3  -323.21528    651.461        0.0617         0.218      14
   4  -323.23223      650.7        0.0296         0.074      15

VASP's OSZICAR for S593, on the final 4×3×2 k-mesh:
       N       E                     dE             d eps       ncg     rms          rms(c)
DAV:   1    -0.323824170171E+03   -0.32382E+03   -0.66264E+00  7960   0.265E+01    0.601E+00
DAV:   2    -0.323177200352E+03    0.64697E+00   -0.27751E+00  8152   0.209E+01    0.372E+00
DAV:   3    -0.323218780486E+03   -0.41580E-01   -0.63784E-01  9176   0.549E+00    0.203E+00
DAV:   4    -0.323233727877E+03   -0.14947E-01   -0.10774E-01  9080   0.272E+00    0.110E+00
DAV:   5    -0.323238564309E+03   -0.48364E-02   -0.29840E-02  9064   0.158E+00    0.352E-01
DAV:   6    -0.323238590561E+03   -0.26251E-04   -0.43688E-03  9144   0.638E-01    0.180E-01
DAV:   7    -0.323238465544E+03    0.12502E-03   -0.11431E-03  8944   0.240E-01    0.111E-01
DAV:   8    -0.323238413979E+03    0.51565E-04   -0.19225E-04  7600   0.125E-01    0.400E-02
DAV:   9    -0.323238348510E+03    0.65469E-04   -0.94073E-05  6056   0.103E-01    0.938E-03
DAV:  10    -0.323238328764E+03    0.19746E-04   -0.16274E-05  3704   0.572E-02    0.840E-03
DAV:  11    -0.323238328445E+03    0.31960E-06   -0.69660E-06  3136   0.467E-02
   1 F= -.32323833E+03 E0= -.32323833E+03  d E =-.125951E-17
